# A shear to the peak of the stress for S3: RbMgAuBr4

Its self-consistent runs, the preliminary ones and those for corrections included. Energies and band edges depend on the cutoff and k-points, and different programs and functionals share no zero. A gap that is reported also takes in k-points off these meshes
| Program | Functional | Cutoff (eV) | Cell | Å³/atom | k-points | Energy (eV) | Band edges on its mesh (eV) | Pressure (GPa) | Largest force (eV/Å) |
| --- | --- | --- | --- | --- | --- | --- | --- | --- | --- |
| Our DFT code | r2scan+rvv10 | 500 | Rb4Mg4Au4Br16 | 29.806 | 10 | −118152.24519 | 4.1522 6.6188 | 0.004 | 0.0089 |
| Our DFT code | r2scan+rvv10 | 500 | Rb4Mg4Au4Br16 | 29.806 | 31 | −118152.24527 | 4.1635 6.6188 | 0.004 | 0.0089 |
| Our DFT code | r2scan+rvv10 | 500 | Rb4Mg4Au4Br16 | 29.806 | 13 | −118152.24197 | 4.1889 6.6294 | 0.020 | 0.0010 |
| Our DFT code | r2scan+rvv10 | 500 | Rb4Mg4Au4Br16 | 30.104 | 13 | −118152.23426 | 4.0877 6.5307 | −0.183 | 0.0026 |
| Our DFT code | r2scan+rvv10 | 500 | Rb4Mg4Au4Br16 | 30.104 | 13 | −118152.23343 | 4.0850 6.5217 | −0.180 | 0.0017 |
| Our DFT code | r2scan+rvv10 | 500 | Rb4Mg4Au4Br16 | 30.104 | 13 | −118152.23585 | 4.0749 6.5142 | −0.177 | 0.0018 |
| Our DFT code | r2scan+rvv10 | 500 | Rb4Mg4Au4Br16 | 29.806 | 13 | −118152.23933 | 4.1943 6.6266 | 0.013 | 0.0011 |
| Our DFT code | r2scan+rvv10 | 500 | Rb4Mg4Au4Br16 | 29.806 | 13 | −118152.24042 | 4.1673 6.6450 | 0.038 | 0.0015 |
| Our DFT code | r2scan+rvv10 | 500 | Rb4Mg4Au4Br16 | 29.842 | 13 | −118152.24245 | 4.1688 6.6193 | −0.000 | 0.0013 |
| Our DFT code | r2scan+rvv10 | 500 | Rb4Mg4Au4Br16 | 29.950 | 13 | −118152.20394 | 4.1308 6.6179 | 0.005 | 0.0008 |
| Our DFT code | r2scan+rvv10 | 500 | Rb4Mg4Au4Br16 | 29.961 | 13 | −118152.20397 | 4.1256 6.6152 | −0.000 | 0.0012 |
| Our DFT code | r2scan+rvv10 | 500 | Rb4Mg4Au4Br16 | 30.117 | 13 | −118152.09203 | 4.0688 6.6004 | 0.023 | 0.0022 |
| Our DFT code | r2scan+rvv10 | 500 | Rb4Mg4Au4Br16 | 30.154 | 13 | −118152.09229 | 4.0450 6.5884 | 0.002 | 0.0013 |
| Our DFT code | r2scan+rvv10 | 500 | Rb4Mg4Au4Br16 | 30.160 | 13 | −118152.09225 | 4.0399 6.5868 | −0.002 | 0.0014 |
| Our DFT code | r2scan+rvv10 | 500 | Rb4Mg4Au4Br16 | 30.356 | 13 | −118151.93084 | 3.9561 6.5458 | 0.005 | 0.0022 |
| Our DFT code | r2scan+rvv10 | 500 | Rb4Mg4Au4Br16 | 30.363 | 13 | −118151.93063 | 3.9439 6.5456 | 0.004 | 0.0009 |
| Our DFT code | r2scan+rvv10 | 500 | Rb4Mg4Au4Br16 | 30.372 | 13 | −118151.93053 | 3.9370 6.5430 | −0.001 | 0.0017 |
| Our DFT code | r2scan+rvv10 | 500 | Rb4Mg4Au4Br16 | 30.581 | 13 | −118151.74732 | 3.8153 6.4951 | 0.004 | 0.0019 |
| Our DFT code | r2scan+rvv10 | 500 | Rb4Mg4Au4Br16 | 30.600 | 13 | −118151.75648 | 3.6281 6.4174 | −0.012 | 0.0016 |
| Our DFT code | r2scan+rvv10 | 500 | Rb4Mg4Au4Br16 | 30.676 | 13 | −118151.86944 | 3.5878 6.3386 | −0.138 | 0.0019 |
| Our DFT code | r2scan+rvv10 | 500 | Rb4Mg4Au4Br16 | 30.639 | 13 | −118151.97029 | 3.6080 6.3500 | −0.166 | 0.0018 |
| Our DFT code | r2scan+rvv10 | 500 | Rb4Mg4Au4Br16 | 30.546 | 13 | −118152.04855 | 3.6518 6.3878 | −0.137 | 0.0013 |
| Our DFT code | r2scan+rvv10 | 500 | Rb4Mg4Au4Br16 | 30.412 | 13 | −118152.09294 | 3.7065 6.4427 | −0.059 | 0.0020 |
| Our DFT code | r2scan+rvv10 | 500 | Rb4Mg4Au4Br16 | 30.342 | 13 | −118152.09890 | 3.7352 6.4725 | −0.011 | 0.0015 |
| Our DFT code | r2scan+rvv10 | 500 | Rb4Mg4Au4Br16 | 30.337 | 13 | −118152.09925 | 3.7375 6.4744 | −0.009 | 0.0007 |
| Our DFT code | r2scan+rvv10 | 500 | Rb4Mg4Au4Br16 | 30.322 | 13 | −118152.09939 | 3.7430 6.4801 | −0.001 | 0.0018 |
| Our DFT code | r2scan+rvv10 | 500 | Rb4Mg4Au4Br16 | 30.267 | 13 | −118152.01600 | 3.9878 6.5669 | −0.001 | 0.0006 |
| Our DFT code | r2scan+rvv10 | 500 | Rb4Mg4Au4Br16 | 30.477 | 13 | −118151.83981 | 3.8802 6.5188 | −0.000 | 0.0019 |
| Our DFT code | r2scan+rvv10 | 500 | Rb4Mg4Au4Br16 | 30.481 | 13 | −118151.83971 | 3.8713 6.5190 | −0.001 | 0.0011 |
| Our DFT code | r2scan+rvv10 | 500 | Rb4Mg4Au4Br16 | 30.427 | 13 | −118151.88553 | 3.9043 6.5317 | −0.000 | 0.0012 |
| Our DFT code | r2scan+rvv10 | 500 | Rb4Mg4Au4Br16 | 30.536 | 13 | −118151.79367 | 3.8320 6.5090 | 0.001 | 0.0016 |
| Our DFT code | r2scan+rvv10 | 500 | Rb4Mg4Au4Br16 | 30.544 | 13 | −118151.79400 | 3.8042 6.5146 | 0.003 | 0.0017 |
| Our DFT code | r2scan+rvv10 | 500 | Rb4Mg4Au4Br16 | 30.585 | 13 | −118151.83893 | 3.6071 6.4017 | −0.075 | 0.0015 |
| Our DFT code | r2scan+rvv10 | 500 | Rb4Mg4Au4Br16 | 30.651 | 13 | −118151.93833 | 3.5728 6.3503 | −0.177 | 0.0010 |
| Our DFT code | r2scan+rvv10 | 500 | Rb4Mg4Au4Br16 | 30.583 | 13 | −118152.02729 | 3.6104 6.3739 | −0.174 | 0.0022 |
| Our DFT code | r2scan+rvv10 | 500 | Rb4Mg4Au4Br16 | 30.441 | 13 | −118152.09102 | 3.6730 6.4291 | −0.103 | 0.0022 |
| Our DFT code | r2scan+rvv10 | 500 | Rb4Mg4Au4Br16 | 30.274 | 13 | −118152.11223 | 3.7433 6.4941 | 0.007 | 0.0009 |
| Our DFT code | r2scan+rvv10 | 500 | Rb4Mg4Au4Br16 | 30.291 | 13 | −118152.11288 | 3.7381 6.4874 | −0.008 | 0.0011 |
| Our DFT code | r2scan+rvv10 | 500 | Rb4Mg4Au4Br16 | 30.282 | 13 | −118152.11299 | 3.7416 6.4907 | −0.002 | 0.0011 |
| Our DFT code | r2scan+rvv10 | 500 | Rb4Mg4Au4Br16 | 30.278 | 13 | −118152.11300 | 3.7427 6.4927 | 0.002 | 0.0021 |
